# A search for the easiest sulfiding for S18: KRbNb3TlO9

Its self-consistent runs, the preliminary ones and those for corrections included. Energies and band edges depend on the cutoff and k-points, and different programs and functionals share no zero
| Program | Functional | Cutoff (eV) | Cell | Å³/atom | k-points | Energy (eV) | Pressure (GPa) | Largest force (eV/Å) |
| --- | --- | --- | --- | --- | --- | --- | --- | --- |
| VASP | r2scan+rvv10 (spin) | 500 | K1Nb1O3 | 13.095 | 16 | −65.56003 |  | 0.2388 |
| VASP | r2scan+rvv10 | 600 | K1Nb1O3 | 12.877 | 12 | −65.57891 | 0.092 | 0.0191 |
| VASP | r2scan+rvv10 | 600 | K1Nb1O3 | 12.877 | 58 | −65.58123 | 0.087 | 0.0522 |
| VASP | r2scan+rvv10 (spin) | 500 | Rb4Nb4O12 | 17.408 | 10 | −291.61429 |  | 0.1129 |
| VASP | r2scan+rvv10 | 600 | Rb4Nb4O12 | 17.088 | 7 | −291.67916 | 0.040 | 0.0196 |
| VASP | r2scan+rvv10 | 600 | Rb4Nb4O12 | 17.088 | 37 | −291.67972 | 0.059 | 0.0200 |
| VASP | r2scan+rvv10 (spin) | 500 | Nb8Tl8O24 | 15.307 | 6 | −861.12168 |  | 0.1408 |
| VASP | r2scan+rvv10 | 600 | Nb8Tl8O24 | 15.072 | 4 | −861.30173 | 0.031 | 0.0237 |
| VASP | r2scan+rvv10 | 600 | Nb8Tl8O24 | 15.072 | 14 | −861.29224 | 0.071 | 0.0232 |
| VASP | r2scan+rvv10 | 600 | S1H2 | 650.000 | 1 | −14.82476 | −0.001 | 0.0001 |
| VASP | r2scan+rvv10 | 600 | S1H2 | 650.000 | 1 | −14.82476 | −0.001 | 0.0002 |
| VASP | r2scan+rvv10 | 600 | O1H2 | 650.000 | 1 | −15.06425 | −0.002 | 0.0013 |
| VASP | r2scan+rvv10 | 600 | O1H2 | 650.000 | 1 | −15.06427 | −0.002 | 0.0012 |
| VASP | r2scan+rvv10 (spin) | 500 | Tl18S9 | 30.634 | 3 | −1028.45544 |  | 0.2699 |
| VASP | r2scan+rvv10 | 600 | Tl18S9 | 28.225 | 2 | −1029.30469 | −0.017 | 0.0253 |
| VASP | r2scan+rvv10 | 600 | Tl18S9 | 28.225 | 8 | −1028.69168 | 0.450 | 0.1357 |
| VASP | r2scan+rvv10 (spin) | 500 | Rb4Nb20O52 | 13.887 | 4 | −1103.24393 |  | 0.2230 |
| VASP | r2scan+rvv10 | 600 | Rb4Nb20O52 | 13.612 | 3 | −1103.62667 | −0.003 | 0.0208 |
| VASP | r2scan+rvv10 | 600 | Rb4Nb20O52 | 13.612 | 12 | −1103.63740 | −0.048 | 0.0165 |
| VASP | r2scan+rvv10 (spin) | 500 | Rb12Nb4S16 | 32.558 | 4 | −466.37234 |  | 0.0578 |
| VASP | r2scan+rvv10 | 600 | Rb12Nb4S16 | 31.515 | 4 | −466.48743 | 0.025 | 0.0127 |
| VASP | r2scan+rvv10 | 600 | Rb12Nb4S16 | 31.515 | 10 | −466.48936 | 0.059 | 0.0133 |
| VASP | r2scan+rvv10 (spin) | 500 | Rb2Nb6O16 | 15.705 | 9 | −348.68998 |  | 0.0975 |
| VASP | r2scan+rvv10 | 600 | Rb2Nb6O16 | 15.491 | 6 | −348.76763 | −0.067 | 0.0120 |
| VASP | r2scan+rvv10 | 600 | Rb2Nb6O16 | 15.491 | 18 | −348.76937 | −0.064 | 0.0111 |
| VASP | r2scan+rvv10 (spin) | 500 | K4Nb20O52 | 13.663 | 4 | −1072.39743 |  | 0.2212 |
| VASP | r2scan+rvv10 | 600 | K4Nb20O52 | 13.397 | 3 | −1072.79423 | 0.070 | 0.0166 |
| VASP | r2scan+rvv10 | 600 | K4Nb20O52 | 13.397 | 12 | −1072.79999 | 0.086 | 0.0143 |
| VASP | r2scan+rvv10 (spin) | 500 | K6Nb14O38 | 14.952 | 4 | −797.60530 |  | 0.2048 |
| VASP | r2scan+rvv10 | 600 | K6Nb14O38 | 14.711 | 4 | −797.90594 | −0.060 | 0.0348 |
| VASP | r2scan+rvv10 | 600 | K6Nb14O38 | 14.711 | 16 | −797.90533 | −0.028 | 0.0327 |
| VASP | r2scan+rvv10 (spin) | 500 | Rb2Nb6O16 | 16.166 | 8 | −348.50665 |  | 0.1226 |
| VASP | r2scan+rvv10 | 600 | Rb2Nb6O16 | 16.012 | 6 | −348.58254 | −0.081 | 0.0188 |
| VASP | r2scan+rvv10 | 600 | Rb2Nb6O16 | 16.012 | 18 | −348.58253 | −0.046 | 0.0169 |
| VASP | r2scan+rvv10 (spin) | 500 | K6Nb16O42 | 13.668 | 4 | −890.47637 |  | 0.2819 |
| VASP | r2scan+rvv10 (spin) | 600 | K6Nb16O42 | 13.580 | 6 | −890.64930 | 0.023 | 0.0116 |
| VASP | r2scan+rvv10 (spin) | 600 | K6Nb16O42 | 13.580 | 6 | −890.64557 | 0.054 | 0.0065 |
| VASP | r2scan+rvv10 (spin) | 500 | K6Nb16O42 | 13.580 | 6 | −890.59010 |  | 0.0534 |
| VASP | r2scan+rvv10 | 500 | K6Nb16O42 | 13.580 | 6 | −890.59010 |  | 0.0535 |
| VASP | r2scan+rvv10 (spin) | 500 | K6Nb16O42 | 13.580 | 6 | −890.59009 |  | 0.0472 |
| VASP | r2scan+rvv10 (spin) | 500 | K6Nb16O42 | 13.580 | 6 | −890.59010 |  | 0.0519 |
| VASP | r2scan+rvv10 (spin) | 500 | K6Nb16O42 | 13.580 | 10 | −890.60255 |  | 0.0597 |
| VASP | r2scan+rvv10 (spin) | 500 | K6Nb16O42 | 13.580 | 6 | −890.59010 |  | 0.0465 |
| VASP | r2scan+rvv10 | 600 | K6Nb16O42 | 13.580 | 15 | −890.66494 | 0.015 | 0.0512 |
| VASP | r2scan+rvv10 (spin) | 500 | K2Nb6O16 | 15.146 | 9 | −333.25476 |  | 0.1059 |
| VASP | r2scan+rvv10 | 600 | K2Nb6O16 | 14.889 | 6 | −333.33953 | −0.035 | 0.0124 |
| VASP | r2scan+rvv10 | 600 | K2Nb6O16 | 14.889 | 26 | −333.33986 | −0.007 | 0.0132 |
| VASP | r2scan+rvv10 (spin) | 500 | Tl4Nb20O52 | 13.868 | 4 | −1240.93349 |  | 0.2152 |
| VASP | r2scan+rvv10 | 600 | Tl4Nb20O52 | 13.561 | 3 | −1241.34892 | 0.039 | 0.0060 |
| VASP | r2scan+rvv10 | 600 | Tl4Nb20O52 | 13.561 | 12 | −1241.36570 | 0.001 | 0.0094 |
